# Phonons of Cs5Fe2H15 in DFT: Cs16ScGaFeCoH28

Calculated with VASP (r²SCAN+rVV10) and phonopy.

## The displacements

| Run | Atom | Displacement (Å) | Energy above the undisplaced cell (meV) | Restoring force over displacement (eV/Å²) | Electronic steps |
| --- | --- | --- | --- | --- | --- |
| 1 | H 1 | −0.0200 −0.0000 −0.0000 | 0.20 | 1.035 | 19 |
| 2 | H 1 | 0.0000 −0.0115 −0.0164 | 1.86 | 7.155 | 19 |
| 3 | H 1 | 0.0096 −0.0067 0.0162 | 0.54 | 3.444 | 19 |
| 4 | H 5 | −0.0200 −0.0000 −0.0000 | 2.23 | 11.951 | 18 |
| 5 | H 5 | 0.0000 −0.0115 −0.0164 | 0.51 | 2.967 | 17 |
| 6 | H 5 | 0.0096 −0.0067 0.0162 | 1.28 | 5.557 | 19 |
| 7 | H 9 | −0.0200 −0.0000 −0.0000 | 0.31 | 1.644 | 18 |
| 8 | H 9 | 0.0000 −0.0115 −0.0164 | 0.26 | 1.563 | 19 |
| 9 | H 9 | 0.0096 −0.0067 0.0162 | 0.95 | 4.777 | 19 |
| 10 | H 13 | −0.0200 −0.0000 −0.0000 | 2.50 | 11.863 | 18 |
| 11 | H 13 | 0.0000 −0.0115 −0.0164 | 0.77 | 3.018 | 19 |
| 12 | H 13 | 0.0096 −0.0067 0.0162 | 0.95 | 5.104 | 18 |
| 13 | H 17 | −0.0200 −0.0000 −0.0000 | 1.35 | 6.003 | 18 |
| 14 | H 17 | 0.0000 −0.0115 −0.0164 | 1.94 | 8.833 | 19 |
| 15 | H 17 | 0.0096 −0.0067 0.0162 | 1.39 | 7.925 | 17 |
| 16 | H 21 | −0.0200 −0.0000 −0.0000 | 0.30 | 1.562 | 18 |
| 17 | H 21 | 0.0000 −0.0115 −0.0164 | 2.50 | 13.604 | 18 |
| 18 | H 21 | 0.0096 −0.0067 0.0162 | 0.78 | 3.426 | 18 |
| 19 | H 25 | −0.0200 −0.0000 −0.0000 | 0.96 | 5.107 | 18 |
| 20 | H 25 | 0.0000 −0.0115 −0.0164 | 1.38 | 7.327 | 18 |
| 21 | H 25 | 0.0096 −0.0067 0.0162 | 1.17 | 5.449 | 19 |
| 22 | H 29 | −0.0200 −0.0000 −0.0000 | 0.25 | 1.644 | 19 |
| 23 | H 29 | 0.0000 −0.0115 −0.0164 | 2.62 | 12.337 | 18 |
| 24 | H 29 | 0.0096 −0.0067 0.0162 | 0.72 | 3.812 | 19 |
| 25 | H 33 | −0.0200 −0.0000 −0.0000 | 2.04 | 10.854 | 18 |
| 26 | H 33 | 0.0000 −0.0115 −0.0164 | 0.78 | 3.077 | 19 |
| 27 | H 33 | 0.0096 −0.0067 0.0162 | 0.57 | 2.565 | 19 |
| 28 | H 37 | −0.0200 −0.0000 −0.0000 | 0.37 | 1.791 | 19 |
| 29 | H 37 | 0.0000 −0.0115 −0.0164 | 0.50 | 2.459 | 16 |
| 30 | H 37 | 0.0096 −0.0067 0.0162 | 1.08 | 5.546 | 18 |
| 31 | H 41 | −0.0200 −0.0000 −0.0000 | 2.78 | 12.906 | 18 |
| 32 | H 41 | 0.0000 −0.0115 −0.0164 | 0.54 | 2.999 | 19 |
| 33 | H 41 | 0.0096 −0.0067 0.0162 | 0.65 | 3.342 | 19 |
| 34 | H 45 | −0.0200 −0.0000 −0.0000 | 0.41 | 2.020 | 18 |
| 35 | H 45 | 0.0000 −0.0115 −0.0164 | 0.39 | 2.304 | 18 |
| 36 | H 45 | 0.0096 −0.0067 0.0162 | 1.45 | 6.823 | 18 |
| 37 | H 49 | −0.0200 −0.0000 −0.0000 | 1.12 | 5.198 | 17 |
| 38 | H 49 | 0.0000 −0.0115 −0.0164 | 1.43 | 7.372 | 19 |
| 39 | H 49 | 0.0096 −0.0067 0.0162 | 0.46 | 2.284 | 19 |
| 40 | H 53 | −0.0200 −0.0000 −0.0000 | 0.15 | 0.830 | 18 |
| 41 | H 53 | 0.0000 −0.0115 −0.0164 | 0.73 | 6.514 | 19 |
| 42 | H 53 | 0.0096 −0.0067 0.0162 | 2.75 | 12.017 | 19 |
| 43 | H 57 | −0.0200 −0.0000 −0.0000 | 1.00 | 5.718 | 18 |
| 44 | H 57 | 0.0000 −0.0115 −0.0164 | 1.91 | 8.955 | 18 |
| 45 | H 57 | 0.0096 −0.0067 0.0162 | 0.43 | 2.283 | 19 |
| 46 | Fe 61 | −0.0200 −0.0000 −0.0000 | 9.42 | 46.801 | 19 |
| 47 | Fe 61 | 0.0000 −0.0115 −0.0164 | 11.23 | 54.257 | 18 |
| 48 | Fe 61 | 0.0096 −0.0067 0.0162 | 8.54 | 44.153 | 18 |
| 49 | Fe 65 | −0.0200 −0.0000 −0.0000 | 8.36 | 41.044 | 18 |
| 50 | Fe 65 | 0.0000 −0.0115 −0.0164 | 7.52 | 39.829 | 16 |
| 51 | Fe 65 | 0.0096 −0.0067 0.0162 | 6.09 | 30.295 | 18 |
| 52 | Cs 69 | −0.0200 −0.0000 −0.0000 | 0.58 | 2.358 | 19 |
| 53 | Cs 69 | 0.0000 −0.0115 −0.0164 | 0.26 | 1.683 | 19 |
| 54 | Cs 69 | 0.0096 −0.0067 0.0162 | 0.42 | 2.101 | 18 |
| 55 | Cs 73 | −0.0200 −0.0000 −0.0000 | 0.26 | 1.271 | 19 |
| 56 | Cs 73 | 0.0000 −0.0115 −0.0164 | 0.37 | 2.191 | 18 |
| 57 | Cs 73 | 0.0096 −0.0067 0.0162 | 0.41 | 2.305 | 19 |
| 58 | Cs 77 | −0.0200 −0.0000 −0.0000 | 0.30 | 1.584 | 18 |
| 59 | Cs 77 | 0.0000 −0.0115 −0.0164 | 0.39 | 1.773 | 19 |
| 60 | Cs 77 | 0.0096 −0.0067 0.0162 | 0.48 | 2.263 | 18 |
| 61 | Cs 81 | −0.0200 −0.0000 −0.0000 | 0.02 | 1.385 | 19 |
| 62 | Cs 81 | 0.0000 −0.0115 −0.0164 | 0.62 | 2.257 | 18 |
| 63 | Cs 81 | 0.0096 −0.0067 0.0162 | 0.35 | 1.800 | 19 |
| 64 | Cs 85 | −0.0200 −0.0000 −0.0000 | 0.53 | 2.756 | 18 |
| 65 | Cs 85 | 0.0000 −0.0115 −0.0164 | 0.41 | 1.981 | 18 |
| 66 | Cs 85 | 0.0096 −0.0067 0.0162 | 0.40 | 2.107 | 17 |
| 67 | H 1 | 0.0200 0.0000 0.0000 | 0.21 | 1.030 | 19 |
| 68 | H 1 | −0.0000 0.0115 0.0164 | 0.88 | 6.530 | 18 |
| 69 | H 1 | −0.0096 0.0067 −0.0162 | 0.84 | 3.472 | 18 |
| 70 | H 5 | 0.0200 0.0000 0.0000 | 2.75 | 12.990 | 19 |
| 71 | H 5 | −0.0000 0.0115 0.0164 | 0.67 | 2.932 | 18 |
| 72 | H 5 | −0.0096 0.0067 −0.0162 | 0.93 | 5.503 | 18 |
| 73 | H 9 | 0.0200 0.0000 0.0000 | 0.35 | 1.644 | 19 |
| 74 | H 9 | −0.0000 0.0115 0.0164 | 0.37 | 1.586 | 19 |
| 75 | H 9 | −0.0096 0.0067 −0.0162 | 1.00 | 4.977 | 18 |
| 76 | H 13 | 0.0200 0.0000 0.0000 | 2.05 | 10.911 | 19 |
| 77 | H 13 | −0.0000 0.0115 0.0164 | 0.45 | 3.058 | 19 |
| 78 | H 13 | −0.0096 0.0067 −0.0162 | 1.11 | 5.175 | 19 |
| 79 | H 17 | 0.0200 0.0000 0.0000 | 1.01 | 5.799 | 18 |
| 80 | H 17 | −0.0000 0.0115 0.0164 | 1.50 | 8.342 | 18 |
| 81 | H 17 | −0.0096 0.0067 −0.0162 | 1.86 | 8.308 | 19 |
| 82 | H 21 | 0.0200 0.0000 0.0000 | 0.33 | 1.561 | 19 |
| 83 | H 21 | −0.0000 0.0115 0.0164 | 3.21 | 14.963 | 19 |
| 84 | H 21 | −0.0096 0.0067 −0.0162 | 0.60 | 3.453 | 18 |
| 85 | H 25 | 0.0200 0.0000 0.0000 | 1.11 | 5.247 | 18 |
| 86 | H 25 | −0.0000 0.0115 0.0164 | 1.65 | 7.803 | 18 |
| 87 | H 25 | −0.0096 0.0067 −0.0162 | 0.99 | 5.309 | 19 |
| 88 | H 29 | 0.0200 0.0000 0.0000 | 0.41 | 1.644 | 19 |
| 89 | H 29 | −0.0000 0.0115 0.0164 | 2.08 | 11.173 | 18 |
| 90 | H 29 | −0.0096 0.0067 −0.0162 | 0.80 | 3.760 | 19 |
| 91 | H 33 | 0.0200 0.0000 0.0000 | 2.49 | 11.816 | 19 |
| 92 | H 33 | −0.0000 0.0115 0.0164 | 0.47 | 3.124 | 18 |
| 93 | H 33 | −0.0096 0.0067 −0.0162 | 0.47 | 2.662 | 18 |
| 94 | H 37 | 0.0200 0.0000 0.0000 | 0.35 | 1.792 | 19 |
| 95 | H 37 | −0.0000 0.0115 0.0164 | 0.47 | 2.444 | 18 |
| 96 | H 37 | −0.0096 0.0067 −0.0162 | 1.08 | 5.268 | 18 |
| 97 | H 41 | 0.0200 0.0000 0.0000 | 2.17 | 11.881 | 18 |
| 98 | H 41 | −0.0000 0.0115 0.0164 | 0.66 | 2.960 | 18 |
| 99 | H 41 | −0.0096 0.0067 −0.0162 | 0.67 | 3.258 | 18 |
| 100 | H 45 | 0.0200 0.0000 0.0000 | 0.40 | 2.020 | 18 |
| 101 | H 45 | −0.0000 0.0115 0.0164 | 0.54 | 2.312 | 19 |
| 102 | H 45 | −0.0096 0.0067 −0.0162 | 1.35 | 7.177 | 18 |
| 103 | H 49 | 0.0200 0.0000 0.0000 | 0.94 | 5.059 | 19 |
| 104 | H 49 | −0.0000 0.0115 0.0164 | 1.62 | 7.867 | 19 |
| 105 | H 49 | −0.0096 0.0067 −0.0162 | 0.46 | 2.309 | 18 |
| 106 | H 53 | 0.0200 0.0000 0.0000 | 0.19 | 0.836 | 18 |
| 107 | H 53 | −0.0000 0.0115 0.0164 | 2.00 | 7.139 | 18 |
| 108 | H 53 | −0.0096 0.0067 −0.0162 | 1.93 | 11.397 | 18 |
| 109 | H 57 | 0.0200 0.0000 0.0000 | 1.32 | 5.915 | 19 |
| 110 | H 57 | −0.0000 0.0115 0.0164 | 1.56 | 8.428 | 18 |
| 111 | H 57 | −0.0096 0.0067 −0.0162 | 0.48 | 2.209 | 19 |
| 112 | Fe 61 | 0.0200 0.0000 0.0000 | 9.26 | 46.727 | 18 |
| 113 | Fe 61 | −0.0000 0.0115 0.0164 | 10.36 | 53.796 | 19 |
| 114 | Fe 61 | −0.0096 0.0067 −0.0162 | 9.16 | 44.480 | 19 |
| 115 | Fe 65 | 0.0200 0.0000 0.0000 | 8.04 | 41.010 | 19 |
| 116 | Fe 65 | −0.0000 0.0115 0.0164 | 8.48 | 40.148 | 18 |
| 117 | Fe 65 | −0.0096 0.0067 −0.0162 | 6.04 | 30.350 | 21 |
| 118 | Cs 69 | 0.0200 0.0000 0.0000 | 0.37 | 2.349 | 19 |
| 119 | Cs 69 | −0.0000 0.0115 0.0164 | 0.42 | 1.730 | 18 |
| 120 | Cs 69 | −0.0096 0.0067 −0.0162 | 0.41 | 2.058 | 19 |
| 121 | Cs 73 | 0.0200 0.0000 0.0000 | 0.25 | 1.263 | 19 |
| 122 | Cs 73 | −0.0000 0.0115 0.0164 | 0.47 | 1.971 | 18 |
| 123 | Cs 73 | −0.0096 0.0067 −0.0162 | 0.51 | 2.423 | 18 |
| 124 | Cs 77 | 0.0200 0.0000 0.0000 | 0.30 | 1.533 | 19 |
| 125 | Cs 77 | −0.0000 0.0115 0.0164 | 0.32 | 1.757 | 19 |
| 126 | Cs 77 | −0.0096 0.0067 −0.0162 | 0.44 | 2.415 | 18 |
| 127 | Cs 81 | 0.0200 0.0000 0.0000 | 0.55 | 1.483 | 19 |
| 128 | Cs 81 | −0.0000 0.0115 0.0164 | 0.31 | 2.405 | 19 |
| 129 | Cs 81 | −0.0096 0.0067 −0.0162 | 0.35 | 1.796 | 18 |
| 130 | Cs 85 | 0.0200 0.0000 0.0000 | 0.57 | 2.744 | 19 |
| 131 | Cs 85 | −0.0000 0.0115 0.0164 | 0.42 | 2.127 | 20 |
| 132 | Cs 85 | −0.0096 0.0067 −0.0162 | 0.44 | 2.133 | 18 |

## The run that the report quotes

```
DAV:  13    -0.868593652298E+03    0.89498E-04   -0.61271E-04   992   0.382E-01    0.100E-01
DAV:  14    -0.868593569727E+03    0.82571E-04   -0.23927E-04  1008   0.181E-01    0.500E-02
DAV:  15    -0.868593581596E+03   -0.11869E-04   -0.85366E-05   952   0.834E-02    0.436E-02
DAV:  16    -0.868593567289E+03    0.14307E-04   -0.32332E-05   696   0.996E-02    0.254E-02
DAV:  17    -0.868593554407E+03    0.12882E-04   -0.42091E-05   792   0.837E-02    0.202E-02
DAV:  18    -0.868593557858E+03   -0.34509E-05   -0.18279E-05   656   0.253E-02    0.896E-03
DAV:  19    -0.868593558164E+03   -0.30595E-06   -0.16072E-06   504   0.215E-02
   1 F= -.86859356E+03 E0= -.86859356E+03  d E =-.707123E-41
```

```
  FREE ENERGIE OF THE ION-ELECTRON SYSTEM (eV)
  ---------------------------------------------------
  free  energy   TOTEN  =      -868.59355816 eV

  energy  without entropy=     -868.59355816  energy(sigma->0) =     -868.59355816
 POSITION                                       TOTAL-FORCE (eV/Angst)
 -----------------------------------------------------------------------------------
     -4.60750     -3.24982     -3.25957        -0.030599      0.016696      0.015335
    -10.68578     -3.25733     -3.26186         0.000294      0.016216      0.015880
     -7.64049     -8.98406     -3.24948        -0.000122      0.015588      0.015847
     -1.56221     -8.97654     -3.24719        -0.000164      0.016646      0.015947
     -6.03558     -5.07454     -3.19926        -0.267242     -0.051979     -0.052913
      0.04270     -5.06702     -3.19697        -0.011346     -0.000748     -0.005720
      3.07418     -3.58822      7.05257        -0.009367     -0.000195     -0.004768
     -3.00411     -3.59574      7.05028        -0.009180     -0.000445     -0.005116
     -1.55349     -8.02343      3.55555        -0.001195     -0.003278     -0.001376
      4.52479     -8.01591      3.55784        -0.001192     -0.005313      0.000810
      1.47950     -2.28919      3.54545        -0.001016     -0.004294     -0.000281
     -4.59878     -2.29671      3.54316        -0.001123     -0.004337     -0.000270
     -0.11121     -6.35553      2.98714         0.007836      0.008681      0.004017
     -6.18949     -6.36305      2.98484         0.008030      0.008691      0.003375
     -9.22097     -7.84185     -7.26469         0.007317      0.008495      0.003481
     -3.14269     -7.83433     -7.26240         0.008387      0.008850      0.003801
     -3.65467     -4.15778     -1.80762        -0.119198     -0.037603     -0.074701
     -9.73296     -4.16529     -1.80991         0.007495      0.002218      0.008117
     -6.68767     -9.89201     -1.79753         0.007038      0.002708      0.008685
     -0.60938     -9.88450     -1.79524         0.007925      0.002660      0.009348
     -4.60668     -5.69039     -4.00843        -0.056154     -0.011072     -0.010402
      1.47160     -5.68287     -4.00614        -0.000015     -0.009903     -0.009183
      4.50308     -4.20407      6.24340        -0.000767     -0.010069     -0.009655
     -1.57520     -4.21159      6.24111        -0.000730     -0.009382     -0.008434
     -2.49232     -7.42429      1.59891        -0.003506     -0.002792     -0.004516
      3.58596     -7.41677      1.60120        -0.002488     -0.002178     -0.003504
      0.54067     -1.69005      1.58882        -0.003107     -0.002566     -0.004209
     -5.53761     -1.69756      1.58653        -0.002961     -0.002391     -0.003971
     -1.54913     -5.78759      3.84179        -0.004078      0.005771      0.006588
     -7.62741     -5.79511      3.83950        -0.004098      0.006817      0.008085
    -10.65889     -7.27391     -6.41004        -0.003908      0.006220      0.007197
     -4.58061     -7.26639     -6.40775        -0.004186      0.006329      0.007341
      3.07974     -6.34733      2.99536        -0.008122      0.007365      0.004197
     -2.99854     -6.35485      2.99307        -0.007967      0.007382      0.004783
     -6.03002     -7.83365     -7.25646        -0.007526      0.007197      0.004343
      0.04826     -7.82614     -7.25417        -0.008564      0.007553      0.004676
    -10.66673     -6.91109     -8.64102         0.000358     -0.000163      0.001139
     -4.58845     -6.90357     -8.63873         0.000367     -0.000107      0.001000
     -1.55697     -5.42477      1.61080         0.000319      0.000748      0.000137
     -7.63525     -5.43229      1.60851         0.000375     -0.000951      0.001991
     -9.24950     -5.08989     -3.20585         0.009773      0.002601     -0.004456
     -3.17122     -5.08237     -3.20356        -0.223533      0.049328      0.038116
     -0.13974     -3.60357      7.04598         0.011326      0.001779     -0.005273
     -6.21802     -3.61109      7.04368         0.011447      0.002322     -0.005167
     -4.60189     -5.99063     -1.96042        -0.052126      0.000743     -0.004832
      1.47639     -5.98311     -1.95813         0.000355      0.000014     -0.004600
      4.50787     -4.50431      8.29141         0.000172     -0.000550     -0.004142
     -1.57041     -4.51183      8.28912         0.000358      0.000776     -0.005047
     -0.62133     -7.42545      1.59751         0.004405     -0.001466     -0.003442
     -6.69961     -7.43297      1.59522         0.003339     -0.000809     -0.002401
     -9.74490     -1.70625      1.58284         0.003800     -0.000990     -0.002669
     -3.66662     -1.69873      1.58513         0.003992     -0.001262     -0.003186
     -4.59616     -3.82268     -4.09141        -0.032263     -0.013323     -0.025237
    -10.67445     -3.83019     -4.09370        -0.000606     -0.012724     -0.027344
     -7.62916     -9.55691     -4.08132        -0.001026     -0.012444     -0.026646
     -1.55087     -9.54940     -4.07903        -0.001032     -0.013127     -0.027963
     -5.54235     -4.15950     -1.80074        -0.140169      0.045733      0.097833
      0.53593     -4.15198     -1.79844        -0.007317      0.002667      0.007958
      3.58122     -9.87870     -1.78606        -0.006605      0.001853      0.006557
     -2.49706     -9.88622     -1.78835        -0.007190      0.001881      0.006978
     -4.62210     -4.72927     -2.85476         0.939693      0.011021      0.015770
    -10.68038     -4.73676     -2.85705        -0.000886      0.009458      0.017745
     -7.64890     -3.25796      7.39249         0.003701      0.005256      0.018667
     -1.57062     -3.25044      7.39478         0.003934      0.010155      0.021043
     -1.55549     -6.69216      2.60003         0.007974     -0.018966     -0.017204
     -7.63377     -6.69968      2.59773         0.007429     -0.018887     -0.012438
    -10.66525     -8.17848     -7.65180         0.007446     -0.019786     -0.014752
     -4.58697     -8.17096     -7.64951         0.007989     -0.020164     -0.014532
     -7.64331     -2.75276     -3.78604         0.003531     -0.002593     -0.005261
     -1.56503     -2.74525     -3.78375         0.002209      0.000099     -0.006148
      1.48026     -8.47197     -3.77136         0.006609     -0.002127     -0.005850
     -4.59802     -8.47948     -3.77366         0.003498     -0.001047     -0.007009
     -4.60440     -0.89246     -1.06945        -0.000088     -0.005914      0.004235
    -10.68268     -0.89998     -1.07174        -0.000051     -0.005037      0.002552
     -7.63739     -6.62670     -1.05936         0.000449     -0.004626      0.000640
     -1.55911     -6.61918     -1.05707        -0.000575     -0.005259      0.004799
     -1.55120    -10.47129      1.04680         0.001541      0.001743      0.002161
      4.52708    -10.46377      1.04910        -0.001680      0.002868      0.000638
      1.48179     -4.73705      1.03671         0.001094      0.003186      0.001602
     -4.59649     -4.74457      1.03442        -0.002751      0.005104      0.000702
     -7.62285     -6.40006     -5.37010        -0.009495      0.003329      0.010486
     -1.54457     -6.39255     -5.36780        -0.011892     -0.001146      0.002885
      1.48691     -4.91375      4.88173        -0.014092      0.001309      0.007263
     -4.59137     -4.92126      4.87944        -0.012817      0.002334      0.006773
      1.48698     -8.72660      3.17425        -0.002282     -0.003285      0.000922
     -4.59130     -8.73412      3.17196        -0.001146     -0.001424      0.000976
     -7.63659     -3.00740      3.15957         0.000380     -0.000925      0.000769
     -1.55831     -2.99988      3.16187        -0.002643     -0.000742      0.000430
 -----------------------------------------------------------------------------------
    total drift:                               -0.001390     -0.005072     -0.000872
```

## Frequencies at the wave vectors that the supercell holds, in THz

(0.000, 0.500, 0.500): 0.53 0.84 0.96 1.04 1.09 1.23 1.40 1.60 1.62 1.65 1.68 1.81 2.14 2.19 2.41 2.56 3.40 3.41 3.56 4.21 4.40 5.01 6.62 7.72 8.58 10.10 10.80 13.12 16.51 16.54 16.67 17.26 18.83 19.90 19.97 20.94 21.47 21.49 21.72 22.68 23.32 23.76 25.00 26.30 26.45 26.69 27.03 27.16 27.36 27.66 29.45 41.18 46.49 50.91 51.35 52.57 54.54 54.98 55.67 56.36 56.77 57.88 59.04 60.43 61.35 62.61

(0.500, 0.500, 0.000): 0.58 0.89 0.98 1.07 1.23 1.30 1.44 1.49 1.53 1.63 1.72 1.91 2.07 2.14 2.25 2.75 3.26 3.63 3.81 4.01 4.50 4.57 6.81 7.63 8.59 10.21 10.92 13.00 16.52 16.91 17.20 17.24 18.69 19.77 20.17 20.97 21.38 21.59 21.96 22.64 23.22 23.78 25.12 26.19 26.43 26.68 27.10 27.24 27.36 27.66 29.33 40.59 46.38 51.05 51.35 52.23 54.30 55.44 56.06 56.33 56.49 58.09 58.93 60.30 61.35 62.49

(0.500, 0.000, 0.500): 0.59 0.90 1.01 1.05 1.20 1.29 1.41 1.49 1.52 1.63 1.72 1.88 2.02 2.25 2.31 2.90 3.32 3.51 3.78 4.04 4.35 4.49 6.82 7.63 8.61 10.20 10.91 12.93 16.54 16.90 17.12 17.26 18.71 19.80 20.17 20.96 21.37 21.60 22.02 22.65 23.23 23.80 25.12 26.20 26.43 26.76 27.08 27.24 27.35 27.64 29.30 40.57 46.58 51.06 51.37 52.18 54.38 55.43 56.05 56.35 56.73 58.10 58.98 60.37 61.34 62.59

Further known sources of error: the electrons' incomplete convergence; the phonons' missing dipole–dipole term.
